# Inelastic neutron scattering: TlAgAs3AuO9, polymorph S49

The nominal charges in TlAgAs3AuO9 are Tl +1, Ag +1, As +5, Au +1 and O -2.

Inelastic neutron scattering of polymorph S49: peaks of a powder's coherent one-phonon spectrum at 20 K, from the learned potential's phonons, averaged over Q from 2 to 10 1/Å
A peak is a bin, 1.30 meV wide, that stands over three combined standard errors above the dip between it and any higher one. The search starts after the first bin that lies wholly above 0.1 THz, and at most the ten highest are listed.
| Energy (meV) | THz | S (fm² per meV and atom) | Standard error of S over ten batches of directions |
| --- | --- | --- | --- |
| 5.9 | 1.42 | 0.1239 | ±0.0017 |
| 20.2 | 4.89 | 0.0349 | ±0.0019 |
| 24.1 | 5.83 | 0.0232 | ±0.0007 |
| 26.7 | 6.46 | 0.0289 | ±0.0008 |
| 33.2 | 8.04 | 0.0514 | ±0.0011 |
| 39.8 | 9.61 | 0.0626 | ±0.0017 |
| 43.7 | 10.56 | 0.0366 | ±0.0010 |
| 75.0 | 18.13 | 0.0467 | ±0.0005 |
| 81.5 | 19.70 | 0.0253 | ±0.0007 |
| 93.2 | 22.54 | 0.0316 | ±0.0005 |

Limits and warnings
The bars cover the sampling alone. Incoherent scattering, absorption, scattering by several phonons and the modes' widths are left out, as is which Q and E an instrument can reach.
With the force constants interpolated between the supercell's own wave vectors, S49 has imaginary modes down to 0.33i THz, which are left out of any sum that meets them. At q = (0, 0, 1/5) in the conventional cell's reciprocal axes, interpolation gives 0.33i THz, and a supercell that holds that wave vector gives 0.14 THz. So that mode is an artefact of the interpolation. False softness tends to overstate the atoms' thermal motion, and makes other values that hang on the lowest modes less sure.
For Ag in S49 43% of the rms force isn't harmonic at 300 K, so that element's motion is rough from there.
No separate long-range electric term is added to the phonons, so the splitting of longitudinal from transverse optical modes is missing at Γ and rough near it.

Wall time and hardware
The phonons, the pair distributions and the neutron spectra together, in the learned potential, for S49 (60 atoms in the cell): 124 s on one H100 and 20 CPU cores, both shared with up to five other calculations.
